# More states and competing phases in DFT: Zr5Se4Xe12N24Cl12

DFT here is VASP in r²SCAN+rVV10.

S39, as DFT relaxed it:
P1; a 10.496, b 13.155, c 13.748, α 76.9, β 77.7, γ 85.6
Zr 0.530 0.135 0.758
Zr 0.790 0.912 0.733
Zr 0.133 0.777 0.759
Zr 0.394 0.556 0.726
Zr 0.462 0.843 0.747
Se 0.228 0.868 0.863
Se 0.344 0.765 0.625
Se 0.696 0.818 0.632
Se 0.580 0.927 0.866
Xe 0.260 0.595 0.116
Xe 0.286 0.916 0.131
Xe 0.918 0.823 0.107
Xe 0.909 0.485 0.108
Xe 0.560 0.352 0.110
Xe 0.964 0.921 0.377
Xe 0.630 0.148 0.380
Xe 0.927 0.596 0.369
Xe 0.789 0.487 0.838
Xe 0.594 0.823 0.356
Xe 0.570 0.486 0.363
Xe 0.918 0.152 0.118
N 0.942 0.059 0.881
N 0.272 0.338 0.355
N 0.123 0.162 0.660
N 0.938 0.390 0.609
N 0.567 0.059 0.139
N 0.995 0.202 0.416
N 0.073 0.307 0.828
N 0.033 0.681 0.646
N 0.280 0.068 0.354
N 0.585 0.705 0.120
N 0.230 0.703 0.417
N 0.210 0.287 0.137
N 0.263 0.226 0.101
N 0.292 0.020 0.429
N 0.626 0.678 0.050
N 0.297 0.684 0.351
N 0.093 0.334 0.893
N 0.959 0.266 0.361
N 0.635 0.025 0.081
N 0.983 0.640 0.605
N 0.226 0.406 0.384
N 0.191 0.208 0.596
N 0.863 0.345 0.594
N 0.893 0.015 0.842
Cl 0.441 0.026 0.645
Cl 0.481 0.659 0.846
Cl 0.324 0.133 0.864
Cl 0.514 0.280 0.626
Cl 0.407 0.409 0.857
Cl 0.273 0.494 0.627
Cl 0.652 0.201 0.853
Cl 0.159 0.594 0.846
Cl 0.035 0.926 0.641
Cl 0.764 0.093 0.640
Cl 0.600 0.558 0.620
Cl 0.889 0.763 0.851
Zr has 2 to 5 Cl at 2.34–2.74 Å; N–N contacts of 1.10 Å.

The relaxation of S39 on the coarser k-mesh, printed by the script:
step   energy/eV  volume/Å³  force/(eV/Å)  pressure/GPa  cycles
   1  -784.60054   1816.478        0.2158         0.175      12
   2  -784.59097   1780.381        0.2278         0.321      12
   3  -784.63074   1807.933        0.0475        -0.012      12
   4  -784.63249   1805.818        0.0191        -0.012      11

VASP's OSZICAR for S39, on the final 3×2×2 k-mesh:
       N       E                     dE             d eps       ncg     rms          rms(c)
DAV:   1    -0.784964755717E+03   -0.78496E+03   -0.12403E+01  4695   0.124E+01    0.392E+00
DAV:   2    -0.784649699055E+03    0.31506E+00   -0.83017E-01  5430   0.285E+00    0.236E+00
DAV:   3    -0.784647575891E+03    0.21232E-02   -0.17573E-01  5670   0.105E+00    0.128E+00
DAV:   4    -0.784645330686E+03    0.22452E-02   -0.35991E-02  5970   0.513E-01    0.291E-01
DAV:   5    -0.784644766535E+03    0.56415E-03   -0.94576E-03  5745   0.229E-01    0.140E-01
DAV:   6    -0.784644426761E+03    0.33977E-03   -0.12782E-03  5520   0.949E-02    0.824E-02
DAV:   7    -0.784643990279E+03    0.43648E-03   -0.44266E-04  5280   0.780E-02    0.202E-02
DAV:   8    -0.784643918407E+03    0.71872E-04   -0.36098E-04  4995   0.399E-02    0.222E-02
DAV:   9    -0.784643885426E+03    0.32981E-04   -0.10356E-04  4665   0.291E-02    0.107E-02
DAV:  10    -0.784643851601E+03    0.33825E-04   -0.45660E-05  4140   0.311E-02    0.630E-03
DAV:  11    -0.784643855577E+03   -0.39761E-05   -0.72447E-05  3750   0.176E-02
   1 F= -.78464386E+03 E0= -.78464386E+03  d E =-.154785E-40

S69, as DFT relaxed it:
P1; a 10.403, b 13.600, c 13.752, α 75.0, β 82.5, γ 78.4
Zr 0.510 0.236 0.881
Zr 0.225 0.268 0.089
Zr 0.873 0.245 0.224
Zr 0.594 0.287 0.432
Zr 0.548 0.259 0.159
Se 0.780 0.136 0.144
Se 0.664 0.384 0.228
Se 0.313 0.378 0.172
Se 0.437 0.132 0.085
Xe 0.406 0.902 0.658
Xe 0.700 0.868 0.097
Xe 0.068 0.886 0.202
Xe 0.184 0.175 0.506
Xe 0.716 0.888 0.417
Xe 0.030 0.628 0.099
Xe 0.367 0.622 0.876
Xe 0.044 0.622 0.444
Xe 0.064 0.894 0.531
Xe 0.398 0.648 0.196
Xe 0.405 0.638 0.540
Xe 0.049 0.890 0.856
N 0.088 0.104 0.965
N 0.708 0.618 0.713
N 0.929 0.323 0.839
N 0.215 0.356 0.657
N 0.423 0.860 0.951
N 0.011 0.579 0.828
N 0.881 0.184 0.667
N 0.968 0.365 0.306
N 0.709 0.658 0.947
N 0.393 0.882 0.311
N 0.760 0.598 0.306
N 0.751 0.861 0.729
N 0.708 0.913 0.778
N 0.721 0.579 0.994
N 0.360 0.953 0.338
N 0.683 0.657 0.330
N 0.869 0.109 0.658
N 0.023 0.643 0.762
N 0.346 0.910 0.986
N 0.016 0.411 0.340
N 0.730 0.627 0.632
N 0.882 0.383 0.778
N 0.191 0.435 0.668
N 0.132 0.150 0.001
Cl 0.590 0.356 0.978
Cl 0.508 0.165 0.340
Cl 0.717 0.129 0.892
Cl 0.541 0.365 0.735
Cl 0.561 0.160 0.580
Cl 0.715 0.387 0.488
Cl 0.395 0.133 0.823
Cl 0.830 0.162 0.403
Cl 0.982 0.359 0.071
Cl 0.270 0.355 0.911
Cl 0.390 0.398 0.424
Cl 0.115 0.152 0.240
Zr has 2 to 5 N/Cl at 2.34–2.74 Å; N–N contacts of 1.10 Å.

The relaxation of S69 on the coarser k-mesh, printed by the script:
step   energy/eV  volume/Å³  force/(eV/Å)  pressure/GPa  cycles
   1  -784.54258   1850.483        0.2161         0.171      12
   2    -784.534   1813.714        0.2252         0.305      11
   3  -784.57574   1839.914        0.0649        -0.011      12
   4   -784.5773   1835.999        0.0652        -0.022      11
   5  -784.58031   1835.073         0.038        -0.009      11

VASP's OSZICAR for S69, on the final 3×2×2 k-mesh:
       N       E                     dE             d eps       ncg     rms          rms(c)
DAV:   1    -0.784913808867E+03   -0.78491E+03   -0.12422E+01  4695   0.124E+01    0.394E+00
DAV:   2    -0.784597980569E+03    0.31583E+00   -0.80638E-01  5460   0.281E+00    0.236E+00
DAV:   3    -0.784596016912E+03    0.19637E-02   -0.17349E-01  5655   0.103E+00    0.125E+00
DAV:   4    -0.784594129959E+03    0.18870E-02   -0.34390E-02  6060   0.496E-01    0.288E-01
DAV:   5    -0.784593566688E+03    0.56327E-03   -0.82892E-03  5625   0.212E-01    0.133E-01
DAV:   6    -0.784593241068E+03    0.32562E-03   -0.12289E-03  5625   0.941E-02    0.772E-02
DAV:   7    -0.784592858904E+03    0.38216E-03   -0.40200E-04  5340   0.737E-02    0.193E-02
DAV:   8    -0.784592800172E+03    0.58732E-04   -0.32967E-04  4965   0.375E-02    0.208E-02
DAV:   9    -0.784592768514E+03    0.31659E-04   -0.75726E-05  4485   0.275E-02    0.902E-03
DAV:  10    -0.784592741001E+03    0.27513E-04   -0.45023E-05  4080   0.287E-02    0.645E-03
DAV:  11    -0.784592746108E+03   -0.51073E-05   -0.67759E-05  3525   0.167E-02
   1 F= -.78459275E+03 E0= -.78459275E+03  d E =-.865159E-13

S20, as DFT relaxed it:
P1; a 10.472, b 13.190, c 13.907, α 86.0, β 71.2, γ 85.2
Zr 0.513 0.156 0.746
Zr 0.778 0.929 0.731
Zr 0.116 0.798 0.759
Zr 0.383 0.571 0.729
Zr 0.447 0.862 0.748
Se 0.193 0.910 0.859
Se 0.350 0.761 0.626
Se 0.700 0.812 0.635
Se 0.545 0.971 0.861
Xe 0.985 0.754 0.112
Xe 0.334 0.857 0.129
Xe 0.667 0.283 0.097
Xe 0.002 0.428 0.092
Xe 0.349 0.528 0.127
Xe 0.989 0.902 0.378
Xe 0.662 0.119 0.370
Xe 0.964 0.568 0.375
Xe 0.745 0.525 0.870
Xe 0.633 0.790 0.363
Xe 0.611 0.454 0.365
Xe 0.010 0.083 0.108
N 0.899 0.099 0.880
N 0.322 0.308 0.347
N 0.117 0.162 0.643
N 0.914 0.383 0.623
N 0.628 0.980 0.148
N 0.028 0.189 0.394
N 0.009 0.313 0.819
N 0.028 0.677 0.656
N 0.320 0.033 0.354
N 0.661 0.634 0.130
N 0.250 0.688 0.423
N 0.303 0.218 0.125
N 0.370 0.153 0.089
N 0.319 0.987 0.423
N 0.652 0.707 0.089
N 0.335 0.670 0.354
N 0.064 0.378 0.825
N 0.996 0.244 0.341
N 0.699 0.974 0.071
N 0.982 0.624 0.621
N 0.256 0.369 0.391
N 0.201 0.193 0.582
N 0.864 0.339 0.583
N 0.861 0.052 0.835
Cl 0.445 0.023 0.639
Cl 0.444 0.697 0.850
Cl 0.289 0.177 0.852
Cl 0.520 0.276 0.614
Cl 0.369 0.444 0.858
Cl 0.287 0.496 0.622
Cl 0.622 0.240 0.839
Cl 0.127 0.631 0.847
Cl 0.039 0.922 0.638
Cl 0.768 0.089 0.631
Cl 0.611 0.552 0.630
Cl 0.856 0.806 0.854
Zr has 2 to 5 N/Cl at 2.34–2.74 Å; N–N contacts of 1.10 Å.

The relaxation of S20 on the coarser k-mesh, printed by the script:
step   energy/eV  volume/Å³  force/(eV/Å)  pressure/GPa  cycles
   1  -784.58327   1818.314        0.2088         0.184      12
   2  -784.57203   1782.182        0.2181         0.328      12
   3  -784.61256   1809.911        0.0341        -0.003      12

VASP's OSZICAR for S20, on the final 3×2×2 k-mesh:
       N       E                     dE             d eps       ncg     rms          rms(c)
DAV:   1    -0.784949805977E+03   -0.78495E+03   -0.12462E+01  4575   0.124E+01    0.393E+00
DAV:   2    -0.784629979289E+03    0.31983E+00   -0.82587E-01  5430   0.286E+00    0.236E+00
DAV:   3    -0.784628133429E+03    0.18459E-02   -0.17698E-01  5610   0.105E+00    0.127E+00
DAV:   4    -0.784625775134E+03    0.23583E-02   -0.35584E-02  5985   0.516E-01    0.294E-01
DAV:   5    -0.784625197124E+03    0.57801E-03   -0.96266E-03  5730   0.231E-01    0.138E-01
DAV:   6    -0.784624855720E+03    0.34140E-03   -0.13538E-03  5610   0.977E-02    0.818E-02
DAV:   7    -0.784624418073E+03    0.43765E-03   -0.45059E-04  5310   0.791E-02    0.202E-02
DAV:   8    -0.784624346269E+03    0.71803E-04   -0.36460E-04  5100   0.407E-02    0.222E-02
DAV:   9    -0.784624315703E+03    0.30566E-04   -0.10736E-04  4830   0.291E-02    0.110E-02
DAV:  10    -0.784624282778E+03    0.32925E-04   -0.38346E-05  3795   0.297E-02    0.620E-03
DAV:  11    -0.784624285937E+03   -0.31588E-05   -0.70174E-05  3900   0.178E-02
   1 F= -.78462429E+03 E0= -.78462429E+03  d E =-.941758E-27

S87, as DFT relaxed it:
P1; a 10.485, b 13.431, c 14.102, α 67.6, β 81.0, γ 77.2
Zr 0.065 0.149 0.490
Zr 0.853 0.241 0.260
Zr 0.375 0.142 0.622
Zr 0.593 0.064 0.851
Zr 0.720 0.145 0.555
Se 0.493 0.277 0.491
Se 0.580 0.994 0.685
Se 0.861 0.299 0.433
Se 0.943 0.011 0.616
Xe 0.209 0.951 0.802
Xe 0.467 0.139 0.230
Xe 0.602 0.790 0.526
Xe 0.353 0.847 0.300
Xe 0.959 0.591 0.283
Xe 0.962 0.205 0.867
Xe 0.975 0.817 0.418
Xe 0.069 0.891 0.096
Xe 0.484 0.679 0.862
Xe 0.370 0.616 0.169
Xe 0.858 0.711 0.758
Xe 0.234 0.739 0.639
N 0.097 0.692 0.939
N 0.330 0.405 0.048
N 0.210 0.130 0.085
N 0.261 0.562 0.480
N 0.133 0.464 0.814
N 0.227 0.196 0.012
N 0.087 0.618 0.007
N 0.360 0.417 0.967
N 0.698 0.917 0.153
N 0.602 0.535 0.449
N 0.869 0.449 0.601
N 0.689 0.407 0.968
N 0.222 0.500 0.466
N 0.888 0.529 0.592
N 0.713 0.858 0.232
N 0.604 0.582 0.366
N 0.561 0.470 0.728
N 0.741 0.629 0.046
N 0.189 0.299 0.355
N 0.141 0.439 0.747
N 0.785 0.431 0.940
N 0.243 0.362 0.300
N 0.471 0.459 0.705
N 0.729 0.695 0.077
Cl 0.992 0.363 0.156
Cl 0.466 0.936 0.965
Cl 0.581 0.178 0.944
Cl 0.653 0.363 0.227
Cl 0.703 0.217 0.698
Cl 0.132 0.240 0.600
Cl 0.856 0.138 0.157
Cl 0.800 0.953 0.882
Cl 0.366 0.195 0.772
Cl 0.735 0.085 0.405
Cl 0.076 0.102 0.337
Cl 0.308 0.050 0.513
Zr has 2 to 5 N/Cl at 2.34–2.74 Å; N–N contacts of 1.10 Å.

The relaxation of S87 on the coarser k-mesh, printed by the script:
step   energy/eV  volume/Å³  force/(eV/Å)  pressure/GPa  cycles
   1  -784.45948   1801.994        0.2193         0.183      11
   2  -784.45525   1766.184        0.2329         0.314      12
   3  -784.49193   1787.647        0.0744        -0.016      12
   4  -784.49065   1781.111        0.0645        -0.023      11
   5  -784.49664   1784.049        0.0367        -0.003      12

VASP's OSZICAR for S87, on the final 3×2×2 k-mesh:
       N       E                     dE             d eps       ncg     rms          rms(c)
DAV:   1    -0.784823223801E+03   -0.78482E+03   -0.12448E+01  4680   0.124E+01    0.394E+00
DAV:   2    -0.784500717897E+03    0.32251E+00   -0.77299E-01  5400   0.284E+00    0.234E+00
DAV:   3    -0.784499730707E+03    0.98719E-03   -0.17883E-01  5580   0.105E+00    0.126E+00
DAV:   4    -0.784498400995E+03    0.13297E-02   -0.35455E-02  6330   0.505E-01    0.290E-01
DAV:   5    -0.784497904461E+03    0.49653E-03   -0.80331E-03  5640   0.205E-01    0.135E-01
DAV:   6    -0.784497615607E+03    0.28885E-03   -0.11689E-03  5820   0.930E-02    0.774E-02
DAV:   7    -0.784497315740E+03    0.29987E-03   -0.34386E-04  5505   0.675E-02    0.185E-02
DAV:   8    -0.784497261988E+03    0.53751E-04   -0.25568E-04  5070   0.343E-02    0.197E-02
DAV:   9    -0.784497234687E+03    0.27301E-04   -0.63712E-05  4455   0.244E-02    0.884E-03
DAV:  10    -0.784497208161E+03    0.26526E-04   -0.29514E-05  3795   0.259E-02    0.633E-03
DAV:  11    -0.784497210974E+03   -0.28131E-05   -0.59401E-05  3585   0.159E-02
   1 F= -.78449721E+03 E0= -.78449721E+03  d E =-.120718E-45

ZrSe5, as DFT relaxed it:
Cmcm; a 3.720, b 13.820, c 12.311, α 90.0, β 90.0, γ 90.0
Zr 4c 0.000 0.325 0.750
Se 4c 0.500 0.179 0.750
Se 8f 0.500 0.442 0.654
Se 8f 0.000 0.218 0.940
Zr has 10 neighbours at 2.73–3.72 Å; Se has 2 or 3 neighbours at 2.37–2.77 Å.

The relaxation of ZrSe5 on the coarser k-mesh, printed by the script:
step   energy/eV  volume/Å³  force/(eV/Å)  pressure/GPa  cycles
   1  -199.74407    343.875         0.308        -0.912       7
   2  -199.78844     337.01        0.3093        -0.776      10
   3  -199.84198    329.125        0.2721        -0.611      10
   4  -199.88575    319.971        0.1551        -0.233      11
   5  -199.89379    316.651        0.0307         0.049      10
   6  -199.89427    316.485        0.0044         0.023      10

VASP's OSZICAR for ZrSe5, on the final 7×4×2 k-mesh:
       N       E                     dE             d eps       ncg     rms          rms(c)
DAV:   1    -0.199868385611E+03   -0.19987E+03   -0.34187E+00  3824   0.825E+00    0.149E+00
DAV:   2    -0.199824212226E+03    0.44173E-01   -0.12248E-01  5192   0.222E+00    0.694E-01
DAV:   3    -0.199819916558E+03    0.42957E-02   -0.38725E-02  4300   0.811E-01    0.262E-01
DAV:   4    -0.199820121521E+03   -0.20496E-03   -0.53694E-03  5040   0.368E-01    0.893E-02
DAV:   5    -0.199820232101E+03   -0.11058E-03   -0.28611E-04  4648   0.789E-02    0.275E-02
DAV:   6    -0.199820236548E+03   -0.44475E-05   -0.52279E-05  4416   0.416E-02    0.456E-03
DAV:   7    -0.199820236521E+03    0.27777E-07   -0.38169E-06  2824   0.111E-02
   1 F= -.19982024E+03 E0= -.19982024E+03  d E =-.876802E-17

Zr2SeN2, as DFT relaxed it:
P63/mmc; a 3.646, b 3.646, c 13.221, α 90.0, β 90.0, γ 120.0
Zr 4f 0.667 0.333 0.098
Se 2b 0.000 0.000 0.750
N 4f 0.667 0.333 0.934
Zr has 4 N at 2.15–2.17 Å.

The relaxation of Zr2SeN2 on the coarser k-mesh, printed by the script:
step   energy/eV  volume/Å³  force/(eV/Å)  pressure/GPa  cycles
   1  -181.08779    153.314        0.0902        -0.915       9
   2  -181.09267    152.203        0.0039         0.012      12

VASP's OSZICAR for Zr2SeN2, on the final 7×7×2 k-mesh:
       N       E                     dE             d eps       ncg     rms          rms(c)
DAV:   1    -0.181306980463E+03   -0.18131E+03   -0.57727E+00  2488   0.134E+01    0.260E+00
DAV:   2    -0.181107104524E+03    0.19988E+00   -0.58883E-01  2944   0.592E+00    0.102E+00
DAV:   3    -0.181097378169E+03    0.97264E-02   -0.10617E-01  2648   0.176E+00    0.481E-01
DAV:   4    -0.181097098081E+03    0.28009E-03   -0.24829E-02  2744   0.101E+00    0.172E-01
DAV:   5    -0.181096729841E+03    0.36824E-03   -0.62511E-03  2800   0.537E-01    0.995E-02
DAV:   6    -0.181096562006E+03    0.16783E-03   -0.11260E-03  2744   0.240E-01    0.173E-02
DAV:   7    -0.181096565734E+03   -0.37280E-05   -0.11701E-04  2600   0.739E-02    0.165E-02
DAV:   8    -0.181096550763E+03    0.14972E-04   -0.25065E-05  2528   0.365E-02    0.289E-03
DAV:   9    -0.181096549355E+03    0.14080E-05   -0.32463E-06  1592   0.113E-02
   1 F= -.18109655E+03 E0= -.18109655E+03  d E =-.763845E-33

Se, as DFT relaxed it:
P3221; a 4.321, b 4.321, c 5.025, α 90.0, β 90.0, γ 120.0
Se 3b 0.227 0.000 0.167
Se has 2 neighbours at 2.39 Å.

The relaxation of Se on the coarser k-mesh, printed by the script:
step  energy/eV  volume/Å³  force/(eV/Å)  pressure/GPa  cycles
   1  -42.43173     93.942        0.1435        -0.918       8
   2  -42.44611     92.073        0.1413        -0.785      10
   3  -42.48799      84.55        0.1591        -0.016      11
   4  -42.49432     79.294        0.0917         0.729      10
   5   -42.4967     81.234        0.0034         0.011      10

VASP's OSZICAR for Se, on the final 9×9×7 k-mesh:
       N       E                     dE             d eps       ncg     rms          rms(c)
DAV:   1    -0.424946337211E+02   -0.42495E+02   -0.27271E-01  3408   0.328E+00    0.180E-01
DAV:   2    -0.424967003052E+02   -0.20666E-02   -0.12193E-02  4392   0.531E-01    0.134E-01
DAV:   3    -0.424969755002E+02   -0.27519E-03   -0.60972E-04  3792   0.162E-01    0.247E-02
DAV:   4    -0.424969859573E+02   -0.10457E-04   -0.82491E-05  4392   0.472E-02    0.141E-02
DAV:   5    -0.424969899570E+02   -0.39997E-05   -0.12742E-05  3912   0.255E-02    0.354E-03
DAV:   6    -0.424969902250E+02   -0.26799E-06   -0.15070E-06  3768   0.547E-03
   1 F= -.42496990E+02 E0= -.42496990E+02  d E =-.401411E-13

SeCl, as DFT relaxed it:
P21/c; a 7.068, b 13.704, c 4.791, α 90.0, β 95.5, γ 90.0
Se 4e 0.400 0.142 0.079
Se 4e 0.203 0.452 0.307
Cl 4e 0.669 0.354 0.363
Cl 4e 0.947 0.850 0.512
Se has 1 Cl at 2.25–2.26 Å; Se–Se contacts of 2.22 Å.

The relaxation of SeCl on the coarser k-mesh, printed by the script:
step   energy/eV  volume/Å³  force/(eV/Å)  pressure/GPa  cycles
   1  -163.40473    558.226        0.0841        -0.857       8
   2  -163.46794    547.132        0.0771         -0.81       9
   3  -163.61131    520.538        0.0731        -0.672      10
   4  -163.72663    493.822        0.0774          -0.4      11
   5  -163.78722    470.599        0.0694        -0.058      11
   6  -163.79258    459.166        0.0516         0.124      11
   7  -163.79175    457.269        0.0401         0.114      11
   8  -163.79547    462.908        0.0169         0.025      10
   9  -163.79596    461.895        0.0089         0.023      10

VASP's OSZICAR for SeCl, on the final 5×4×2 k-mesh:
       N       E                     dE             d eps       ncg     rms          rms(c)
DAV:   1    -0.163805773540E+03   -0.16381E+03   -0.20740E+00  3416   0.685E+00    0.189E+00
DAV:   2    -0.163792382021E+03    0.13392E-01   -0.55232E-02  4000   0.102E+00    0.118E+00
DAV:   3    -0.163794606167E+03   -0.22241E-02   -0.32467E-02  3952   0.589E-01    0.260E-01
DAV:   4    -0.163793789038E+03    0.81713E-03   -0.55638E-03  3720   0.329E-01    0.125E-01
DAV:   5    -0.163793849923E+03   -0.60885E-04   -0.10506E-03  3848   0.104E-01    0.464E-02
DAV:   6    -0.163793843672E+03    0.62512E-05   -0.49405E-05  4336   0.359E-02    0.170E-02
DAV:   7    -0.163793846712E+03   -0.30403E-05   -0.18514E-05  3088   0.160E-02
   1 F= -.16379385E+03 E0= -.16379385E+03  d E =-.663662E-13

SeCl4, as DFT relaxed it:
C2/c; a 16.241, b 9.912, c 14.596, α 90.0, β 116.8, γ 90.0
Se 8f 0.642 0.523 0.319
Se 8f 0.002 0.731 0.392
Cl 8f 0.742 0.517 0.483
Cl 8f 0.741 0.507 0.256
Cl 8f 0.629 0.746 0.310
Cl 8f 0.630 0.247 0.315
Cl 8f 0.501 0.508 0.375
Cl 8f 0.500 0.010 0.376
Cl 8f 0.890 0.745 0.437
Cl 8f 0.116 0.743 0.546
Se has 3 Cl at 2.19–2.22 Å.

The relaxation of SeCl4 on the coarser k-mesh, printed by the script:
step   energy/eV  volume/Å³  force/(eV/Å)  pressure/GPa  cycles
   1  -316.57561   1248.957        0.1401         -0.93       8
   2  -316.70304   1224.144        0.1435        -0.884       9
   3  -316.90734   1182.589        0.1459        -0.808      10
   4  -317.07913   1144.473        0.1426        -0.681      10
   5  -317.20376   1112.122         0.128        -0.507      10
   6  -317.28641   1083.905        0.0998        -0.286      10
   7  -317.32678   1061.095         0.057        -0.037      10
   8    -317.334   1048.944        0.0129         0.123      10

VASP's OSZICAR for SeCl4, on the final 3×3×2 k-mesh:
       N       E                     dE             d eps       ncg     rms          rms(c)
DAV:   1    -0.317359606051E+03   -0.31736E+03   -0.60738E+00  3816   0.808E+00    0.432E+00
DAV:   2    -0.317318284219E+03    0.41322E-01   -0.11989E-01  4288   0.112E+00    0.243E+00
DAV:   3    -0.317327931599E+03   -0.96474E-02   -0.99721E-02  4200   0.668E-01    0.499E-01
DAV:   4    -0.317326549440E+03    0.13822E-02   -0.99571E-03  4112   0.321E-01    0.257E-01
DAV:   5    -0.317326741583E+03   -0.19214E-03   -0.30774E-03  4112   0.116E-01    0.101E-01
DAV:   6    -0.317326763784E+03   -0.22200E-04   -0.13020E-04  4400   0.342E-02    0.315E-02
DAV:   7    -0.317326769930E+03   -0.61466E-05   -0.20230E-05  2504   0.123E-02
   1 F= -.31732677E+03 E0= -.31732677E+03  d E =-.488928E-22

N, as DFT relaxed it:
P42/mnm; a 3.963, b 3.963, c 5.140, α 90.0, β 90.0, γ 90.0
N 4f 0.902 0.902 0.000
N–N contacts of 1.10 Å.

The relaxation of N on the coarser k-mesh, printed by the script:
step  energy/eV  volume/Å³  force/(eV/Å)  pressure/GPa  cycles
   1  -36.09055     89.163        0.7985          0.74       8
   2   -36.0929     87.388        0.8177         0.817       9
   3  -36.09998     82.655        0.3877         0.419       8
   4  -36.10111     82.069        0.0048        -0.115       8
   5  -36.10132     81.142        0.0217        -0.126       8
   6  -36.10168     80.093        0.0029        -0.033       7
   7  -36.10164     80.718        0.0047        -0.097       9

VASP's OSZICAR for N, on the final 8×8×7 k-mesh:
       N       E                     dE             d eps       ncg     rms          rms(c)
DAV:   1    -0.361053631911E+02   -0.36105E+02   -0.62533E-01  2880   0.129E+01    0.654E-01
DAV:   2    -0.361016075789E+02    0.37556E-02   -0.13183E-02  3856   0.107E+00    0.344E-01
DAV:   3    -0.361016013554E+02    0.62235E-05   -0.34395E-03  4232   0.624E-01    0.723E-02
DAV:   4    -0.361016443095E+02   -0.42954E-04   -0.12937E-04  4576   0.113E-01    0.242E-02
DAV:   5    -0.361016557735E+02   -0.11464E-04   -0.96922E-06  3792   0.270E-02    0.373E-03
DAV:   6    -0.361016569957E+02   -0.12222E-05   -0.75123E-07  3240   0.107E-02    0.120E-03
DAV:   7    -0.361016577175E+02   -0.72180E-06   -0.36364E-07  3216   0.700E-03
   1 F= -.36101658E+02 E0= -.36101658E+02  d E =-.258981E-11
